# Tests for magnetic moments: LiGaPdI4

The nominal charges in LiGaPdI4 are Li +1, Ga +1, Pd +2 and I -1.

Our DFT code, spin-polarised r²SCAN+U with U in eV of Pd 5.54, polymorph S258, seeded moments: free atoms (some lines and columns)
Crystal: 14 atoms, lattice volume = 437.990 Å³
Starting moments: Σ|m| = 4 μB on 2 of 14 sites
SCF iter   1: F=-82177.393608 eV  dr2=2.33e1  M=0.000 μB ∫|m|=1.288 μB
SCF iter   2: F=-82189.566955 eV  dr2=5.82e0  M=0.000 μB ∫|m|=1.054 μB
SCF iter  10: F=-82192.906568 eV  dr2=1.85e-5  M=0.000 μB ∫|m|=0.105 μB
SCF iter  19: F=-82192.907747 eV  dr2=5.97e-11  M=0.000 μB ∫|m|=0.000 μB
SCF converged after 19 iterations
Magnetization: 0.0000 μB (102.0000 up, 102.0000 down)
Absolute magnetization: 0.0001 μB (∫|ρ↑−ρ↓|, with the PAW one-centre terms)
E sigma→0 (E₀):  -82192.907747 eV

Our DFT code, spin-polarised r²SCAN+U with U in eV of Pd 5.54, polymorph S258, seeded moments: nominal charges (some lines and columns)
Crystal: 14 atoms, lattice volume = 437.990 Å³
Starting moments: Σ|m| = 3.8 μB on 2 of 14 sites
SCF iter   1: dr2=2.51e1  M=1.134 μB ∫|m|=3.101 μB
SCF iter   2: dr2=6.36e0  M=0.447 μB ∫|m|=3.031 μB
SCF iter  15: F=-82192.888621 eV  dr2=1.08e-2  M=0.000 μB ∫|m|=0.350 μB
SCF iter  28: F=-82192.907747 eV  dr2=1.40e-9  M=0.000 μB ∫|m|=0.000 μB
SCF converged after 28 iterations
Magnetization: 0.0000 μB (102.0000 up, 102.0000 down)
Absolute magnetization: 0.0000 μB (∫|ρ↑−ρ↓|, with the PAW one-centre terms)
E sigma→0 (E₀):  -82192.907747 eV

Our DFT code, spin-polarised r²SCAN+U with U in eV of Pd 5.54, polymorph S258, a start without moments: last state (some lines and columns)
Crystal: 14 atoms, lattice volume = 437.990 Å³
SCF iter   1: dr2=2.49e1  M=0.000 μB ∫|m|=0.000 μB
SCF iter   2: dr2=6.10e0  M=0.000 μB ∫|m|=0.000 μB
SCF iter   8: dr2=1.83e-5  M=0.000 μB ∫|m|=0.000 μB
SCF iter  14: F=-82192.907746 eV  dr2=2.69e-7  M=0.000 μB ∫|m|=0.000 μB
SCF converged after 14 iterations
Magnetization: 0.0000 μB (102.0000 up, 102.0000 down)
Absolute magnetization: 0.0000 μB (∫|ρ↑−ρ↓|)
E sigma→0 (E₀):  -82192.907746 eV

Our DFT code, spin-polarised r²SCAN+U with U in eV of Pd 5.77, polymorph F2-1, seeded moments: free atoms (some lines and columns)
Crystal: 56 atoms, lattice volume = 1723.893 Å³
Starting moments: Σ|m| = 16 μB on 8 of 56 sites
SCF iter   1: F=-328713.833734 eV  dr2=8.84e1  M=0.492 μB ∫|m|=4.149 μB
SCF iter   2: F=-328760.160566 eV  dr2=2.22e1  M=0.001 μB ∫|m|=3.737 μB
SCF iter  10: F=-328772.893851 eV  dr2=1.25e-4  M=0.000 μB ∫|m|=0.201 μB
SCF iter  19: F=-328772.895321 eV  dr2=6.74e-11  M=0.000 μB ∫|m|=0.000 μB
SCF converged after 19 iterations
Magnetization: 0.0000 μB (408.0000 up, 408.0000 down)
Absolute magnetization: 0.0001 μB (∫|ρ↑−ρ↓|, with the PAW one-centre terms)
E sigma→0 (E₀):  -328772.895321 eV

Our DFT code, spin-polarised r²SCAN+U with U in eV of Pd 5.77, polymorph F2-1, seeded moments: nominal charges (some lines and columns)
Crystal: 56 atoms, lattice volume = 1723.893 Å³
Starting moments: Σ|m| = 15.2 μB on 8 of 56 sites
SCF iter   1: dr2=8.95e1  M=7.887 μB ∫|m|=11.387 μB
SCF iter   2: dr2=4.11e1  M=5.170 μB ∫|m|=10.469 μB
SCF iter  15: F=-328768.335554 eV  dr2=6.37e0  M=0.000 μB ∫|m|=2.652 μB
SCF iter  29: F=-328772.895321 eV  dr2=1.72e-9  M=0.000 μB ∫|m|=0.000 μB
SCF converged after 29 iterations
Magnetization: 0.0000 μB (408.0000 up, 408.0000 down)
Absolute magnetization: 0.0001 μB (∫|ρ↑−ρ↓|, with the PAW one-centre terms)
E sigma→0 (E₀):  -328772.895321 eV

Our DFT code, spin-polarised r²SCAN+U with U in eV of Pd 5.77, polymorph F2-1, a start without moments: last state (some lines and columns)
Crystal: 56 atoms, lattice volume = 1723.893 Å³
SCF iter   1: dr2=9.77e1  M=-0.000 μB ∫|m|=0.000 μB
SCF iter   2: dr2=2.36e1  M=0.000 μB ∫|m|=0.000 μB
SCF iter   8: dr2=1.51e-4  M=0.000 μB ∫|m|=0.000 μB
SCF iter  14: F=-328772.895311 eV  dr2=1.38e-5  M=0.000 μB ∫|m|=0.000 μB
SCF converged after 14 iterations
Magnetization: 0.0000 μB (408.0000 up, 408.0000 down)
Absolute magnetization: 0.0000 μB (∫|ρ↑−ρ↓|, with the PAW one-centre terms)
E sigma→0 (E₀):  -328772.895311 eV

Our DFT code, spin-polarised r²SCAN+U with U in eV of Pd 5.79, polymorph F2 (state F2-2), seeded moments: free atoms (some lines and columns)
Crystal: 56 atoms, lattice volume = 1723.092 Å³
Starting moments: Σ|m| = 16 μB on 8 of 56 sites
SCF iter   1: F=-328711.594577 eV  dr2=9.01e1  M=0.686 μB ∫|m|=4.019 μB
SCF iter   2: F=-328753.525085 eV  dr2=3.14e1  M=0.026 μB ∫|m|=3.600 μB
SCF iter  10: F=-328772.714700 eV  dr2=1.43e-4  M=0.000 μB ∫|m|=0.226 μB
SCF iter  19: F=-328772.716531 eV  dr2=2.75e-10  M=0.000 μB ∫|m|=0.000 μB
SCF converged after 19 iterations
Magnetization: 0.0000 μB (408.0000 up, 408.0000 down)
Absolute magnetization: 0.0002 μB (∫|ρ↑−ρ↓|, with the PAW one-centre terms)
E sigma→0 (E₀):  -328772.716531 eV

Our DFT code, spin-polarised r²SCAN+U with U in eV of Pd 5.79, polymorph F2 (state F2-2), seeded moments: nominal charges (some lines and columns)
Crystal: 56 atoms, lattice volume = 1723.092 Å³
Starting moments: Σ|m| = 15.2 μB on 8 of 56 sites
SCF iter   1: dr2=1.02e2  M=8.480 μB ∫|m|=11.665 μB
SCF iter   2: dr2=4.29e1  M=5.577 μB ∫|m|=10.410 μB
SCF iter  14: F=-328772.499955 eV  dr2=2.70e-1  M=0.000 μB ∫|m|=1.175 μB
SCF iter  26: F=-328772.716531 eV  dr2=8.10e-10  M=0.000 μB ∫|m|=0.000 μB
SCF converged after 26 iterations
Magnetization: 0.0000 μB (408.0000 up, 408.0000 down)
Absolute magnetization: 0.0001 μB (∫|ρ↑−ρ↓|, with the PAW one-centre terms)
E sigma→0 (E₀):  -328772.716531 eV

Our DFT code, spin-polarised r²SCAN+U with U in eV of Pd 5.79, polymorph F2 (state F2-2), a start without moments: last state (some lines and columns)
Crystal: 56 atoms, lattice volume = 1723.092 Å³
SCF iter   1: dr2=9.98e1  M=0.000 μB ∫|m|=0.000 μB
SCF iter   2: dr2=3.69e1  M=0.000 μB ∫|m|=0.000 μB
SCF iter   8: dr2=2.88e-4  M=0.000 μB ∫|m|=0.000 μB
SCF iter  14: F=-328772.716526 eV  dr2=7.70e-6  M=0.000 μB ∫|m|=0.000 μB
SCF converged after 14 iterations
Magnetization: 0.0000 μB (408.0000 up, 408.0000 down)
Absolute magnetization: 0.0000 μB (∫|ρ↑−ρ↓|)
E sigma→0 (E₀):  -328772.716526 eV

Our DFT code, spin-polarised r²SCAN+U with U in eV of Pd 5.68, polymorph F3 (state F3-1), seeded moments: free atoms (some lines and columns)
Crystal: 28 atoms, lattice volume = 869.166 Å³
Starting moments: Σ|m| = 8 μB on 4 of 28 sites
SCF iter   1: F=-164357.349040 eV  dr2=4.41e1  M=0.017 μB ∫|m|=2.409 μB
SCF iter   2: F=-164379.709910 eV  dr2=1.16e1  M=0.000 μB ∫|m|=1.999 μB
SCF iter  10: F=-164386.393840 eV  dr2=1.48e-4  M=0.000 μB ∫|m|=0.128 μB
SCF iter  18: F=-164386.394830 eV  dr2=1.48e-10  M=0.000 μB ∫|m|=0.000 μB
SCF converged after 18 iterations
Magnetization: 0.0000 μB (204.0000 up, 204.0000 down)
Absolute magnetization: 0.0001 μB (∫|ρ↑−ρ↓|, with the PAW one-centre terms)
E sigma→0 (E₀):  -164386.394830 eV

Our DFT code, spin-polarised r²SCAN+U with U in eV of Pd 5.68, polymorph F3 (state F3-1), seeded moments: nominal charges (some lines and columns)
Crystal: 28 atoms, lattice volume = 869.166 Å³
Starting moments: Σ|m| = 7.6 μB on 4 of 28 sites
SCF iter   1: dr2=4.72e1  M=2.393 μB ∫|m|=6.048 μB
SCF iter   2: dr2=2.08e1  M=1.702 μB ∫|m|=5.680 μB
SCF iter  15: F=-164384.348680 eV  dr2=2.90e0  M=0.000 μB ∫|m|=1.700 μB
SCF iter  28: F=-164386.394830 eV  dr2=9.84e-10  M=0.000 μB ∫|m|=0.000 μB
SCF converged after 28 iterations
Magnetization: 0.0000 μB (204.0000 up, 204.0000 down)
Absolute magnetization: 0.0001 μB (∫|ρ↑−ρ↓|, with the PAW one-centre terms)
E sigma→0 (E₀):  -164386.394830 eV

Our DFT code, spin-polarised r²SCAN+U with U in eV of Pd 5.68, polymorph F3 (state F3-1), a start without moments: last state (some lines and columns)
Crystal: 28 atoms, lattice volume = 869.166 Å³
SCF iter   1: dr2=4.79e1  M=0.000 μB ∫|m|=0.000 μB
SCF iter   2: dr2=1.23e1  M=0.000 μB ∫|m|=0.000 μB
SCF iter   8: dr2=2.50e-5  M=0.000 μB ∫|m|=0.000 μB
SCF iter  14: F=-164386.394829 eV  dr2=1.69e-6  M=0.000 μB ∫|m|=0.000 μB
SCF converged after 14 iterations
Magnetization: 0.0000 μB (204.0000 up, 204.0000 down)
Absolute magnetization: 0.0000 μB (∫|ρ↑−ρ↓|)
E sigma→0 (E₀):  -164386.394829 eV

Our DFT code, spin-polarised r²SCAN+U with U in eV of Pd 5.56, polymorph S16, seeded moments: free atoms (some lines and columns)
Crystal: 14 atoms, lattice volume = 427.388 Å³
Starting moments: Σ|m| = 4 μB on 2 of 14 sites
SCF iter   1: F=-82184.591972 eV  dr2=1.44e1  M=0.056 μB ∫|m|=1.196 μB
SCF iter   2: F=-82191.222826 eV  dr2=4.31e0  M=0.000 μB ∫|m|=0.978 μB
SCF iter  10: F=-82193.466854 eV  dr2=1.33e-5  M=0.000 μB ∫|m|=0.150 μB
SCF iter  19: F=-82193.469411 eV  dr2=1.28e-10  M=0.000 μB ∫|m|=0.000 μB
SCF converged after 19 iterations
Magnetization: 0.0000 μB (102.0000 up, 102.0000 down)
Absolute magnetization: 0.0000 μB (∫|ρ↑−ρ↓|, with the PAW one-centre terms)
E sigma→0 (E₀):  -82193.469411 eV

Our DFT code, spin-polarised r²SCAN+U with U in eV of Pd 5.56, polymorph S16, seeded moments: nominal charges (some lines and columns)
Crystal: 14 atoms, lattice volume = 427.388 Å³
Starting moments: Σ|m| = 3.8 μB on 2 of 14 sites
SCF iter   1: dr2=2.79e1  M=4.000 μB ∫|m|=4.103 μB
SCF iter   2: dr2=6.40e0  M=3.871 μB ∫|m|=3.974 μB
SCF iter  15: F=-82190.600534 eV  dr2=4.35e0  M=0.000 μB ∫|m|=0.743 μB
SCF iter  28: F=-82193.469411 eV  dr2=1.17e-8  M=0.000 μB ∫|m|=0.000 μB
SCF converged after 28 iterations
Magnetization: 0.0000 μB (102.0000 up, 102.0000 down)
Absolute magnetization: 0.0000 μB (∫|ρ↑−ρ↓|, with the PAW one-centre terms)
E sigma→0 (E₀):  -82193.469411 eV

Our DFT code, spin-polarised r²SCAN+U with U in eV of Pd 5.56, polymorph S16, a start without moments: last state (some lines and columns)
Crystal: 14 atoms, lattice volume = 427.388 Å³
SCF iter   1: dr2=1.46e1  M=0.000 μB ∫|m|=0.000 μB
SCF iter   2: dr2=4.48e0  M=0.000 μB ∫|m|=0.000 μB
SCF iter   8: dr2=1.55e-5  M=0.000 μB ∫|m|=0.000 μB
SCF iter  14: F=-82193.469411 eV  dr2=6.50e-7  M=0.000 μB ∫|m|=0.000 μB
SCF converged after 14 iterations
Magnetization: 0.0000 μB (102.0000 up, 102.0000 down)
Absolute magnetization: 0.0000 μB (∫|ρ↑−ρ↓|, with the PAW one-centre terms)
E sigma→0 (E₀):  -82193.469411 eV

Our DFT code, spin-polarised r²SCAN+U with U in eV of Pd 5.6, polymorph S297, seeded moments: free atoms (some lines and columns)
Crystal: 14 atoms, lattice volume = 441.081 Å³
Starting moments: Σ|m| = 4 μB on 2 of 14 sites
SCF iter   1: F=-82178.177214 eV  dr2=2.21e1  M=0.000 μB ∫|m|=1.250 μB
SCF iter   2: F=-82189.740093 eV  dr2=5.51e0  M=0.000 μB ∫|m|=1.030 μB
SCF iter  10: F=-82192.900036 eV  dr2=1.82e-5  M=0.000 μB ∫|m|=0.093 μB
SCF iter  19: F=-82192.900984 eV  dr2=6.09e-11  M=0.000 μB ∫|m|=0.000 μB
SCF converged after 19 iterations
Magnetization: 0.0000 μB (102.0000 up, 102.0000 down)
Absolute magnetization: 0.0000 μB (∫|ρ↑−ρ↓|, with the PAW one-centre terms)
E sigma→0 (E₀):  -82192.900984 eV

Our DFT code, spin-polarised r²SCAN+U with U in eV of Pd 5.6, polymorph S297, seeded moments: nominal charges (some lines and columns)
Crystal: 14 atoms, lattice volume = 441.081 Å³
Starting moments: Σ|m| = 3.8 μB on 2 of 14 sites
SCF iter   1: dr2=2.36e1  M=1.003 μB ∫|m|=3.168 μB
SCF iter   2: dr2=1.22e1  M=0.534 μB ∫|m|=3.054 μB
SCF iter  14: F=-82192.814419 eV  dr2=4.02e-2  M=0.000 μB ∫|m|=0.762 μB
SCF iter  27: F=-82192.900984 eV  dr2=6.81e-11  M=0.000 μB ∫|m|=0.000 μB
SCF converged after 27 iterations
Magnetization: 0.0000 μB (102.0000 up, 102.0000 down)
Absolute magnetization: 0.0000 μB (∫|ρ↑−ρ↓|, with the PAW one-centre terms)
E sigma→0 (E₀):  -82192.900984 eV

Our DFT code, spin-polarised r²SCAN+U with U in eV of Pd 5.6, polymorph S297, a start without moments: last state (some lines and columns)
Crystal: 14 atoms, lattice volume = 441.081 Å³
SCF iter   1: dr2=2.38e1  M=0.000 μB ∫|m|=0.000 μB
SCF iter   2: dr2=5.80e0  M=0.000 μB ∫|m|=0.000 μB
SCF iter   8: dr2=1.44e-5  M=0.000 μB ∫|m|=0.000 μB
SCF iter  14: F=-82192.900984 eV  dr2=2.74e-7  M=0.000 μB ∫|m|=0.000 μB
SCF converged after 14 iterations
Magnetization: 0.0000 μB (102.0000 up, 102.0000 down)
Absolute magnetization: 0.0000 μB (∫|ρ↑−ρ↓|)
E sigma→0 (E₀):  -82192.900984 eV

Our DFT code, spin-polarised r²SCAN+U with U in eV of Pd 5.59, polymorph S306, seeded moments: free atoms (some lines and columns)
Crystal: 14 atoms, lattice volume = 454.450 Å³
Starting moments: Σ|m| = 4 μB on 2 of 14 sites
SCF iter   1: F=-82177.634667 eV  dr2=2.34e1  M=0.010 μB ∫|m|=1.186 μB
SCF iter   2: F=-82189.951926 eV  dr2=5.71e0  M=0.000 μB ∫|m|=0.985 μB
SCF iter  10: F=-82193.146353 eV  dr2=2.15e-5  M=0.000 μB ∫|m|=0.091 μB
SCF iter  18: F=-82193.147350 eV  dr2=2.18e-10  M=0.000 μB ∫|m|=0.000 μB
SCF converged after 18 iterations
Magnetization: 0.0000 μB (102.0000 up, 102.0000 down)
Absolute magnetization: 0.0000 μB (∫|ρ↑−ρ↓|, with the PAW one-centre terms)
E sigma→0 (E₀):  -82193.147350 eV

Our DFT code, spin-polarised r²SCAN+U with U in eV of Pd 5.59, polymorph S306, seeded moments: nominal charges (some lines and columns)
Crystal: 14 atoms, lattice volume = 454.450 Å³
Starting moments: Σ|m| = 3.8 μB on 2 of 14 sites
SCF iter   1: dr2=2.36e1  M=1.067 μB ∫|m|=3.063 μB
SCF iter   2: dr2=1.24e1  M=0.274 μB ∫|m|=2.932 μB
SCF iter  14: F=-82193.079129 eV  dr2=2.84e-2  M=0.000 μB ∫|m|=0.660 μB
SCF iter  26: F=-82193.147350 eV  dr2=2.02e-10  M=0.000 μB ∫|m|=0.000 μB
SCF converged after 26 iterations
Magnetization: 0.0000 μB (102.0000 up, 102.0000 down)
Absolute magnetization: 0.0001 μB (∫|ρ↑−ρ↓|, with the PAW one-centre terms)
E sigma→0 (E₀):  -82193.147350 eV

Our DFT code, spin-polarised r²SCAN+U with U in eV of Pd 5.59, polymorph S306, a start without moments: last state (some lines and columns)
Crystal: 14 atoms, lattice volume = 454.450 Å³
SCF iter   1: dr2=2.56e1  M=0.000 μB ∫|m|=0.000 μB
SCF iter   2: dr2=6.00e0  M=0.000 μB ∫|m|=0.000 μB
SCF iter   8: dr2=1.87e-5  M=0.000 μB ∫|m|=0.000 μB
SCF iter  14: F=-82193.147349 eV  dr2=2.03e-6  M=0.000 μB ∫|m|=0.000 μB
SCF converged after 14 iterations
Magnetization: 0.0000 μB (102.0000 up, 102.0000 down)
Absolute magnetization: 0.0000 μB (∫|ρ↑−ρ↓|)
E sigma→0 (E₀):  -82193.147349 eV

Our DFT code, spin-polarised r²SCAN+U with U in eV of Pd 5.68, polymorph S41, seeded moments: free atoms (some lines and columns)
Crystal: 14 atoms, lattice volume = 433.121 Å³
Starting moments: Σ|m| = 4 μB on 2 of 14 sites
SCF iter   1: F=-82178.214069 eV  dr2=2.26e1  M=0.161 μB ∫|m|=1.105 μB
SCF iter   2: F=-82187.670720 eV  dr2=9.02e0  M=0.000 μB ∫|m|=0.971 μB
SCF iter  10: F=-82193.181507 eV  dr2=6.55e-5  M=0.000 μB ∫|m|=0.071 μB
SCF iter  19: F=-82193.182107 eV  dr2=2.36e-11  M=0.000 μB ∫|m|=0.000 μB
SCF converged after 19 iterations
Magnetization: 0.0000 μB (102.0000 up, 102.0000 down)
Absolute magnetization: 0.0000 μB (∫|ρ↑−ρ↓|, with the PAW one-centre terms)
E sigma→0 (E₀):  -82193.182107 eV

Our DFT code, spin-polarised r²SCAN+U with U in eV of Pd 5.68, polymorph S41, seeded moments: nominal charges (some lines and columns)
Crystal: 14 atoms, lattice volume = 433.121 Å³
Starting moments: Σ|m| = 3.8 μB on 2 of 14 sites
SCF iter   1: dr2=2.39e1  M=1.323 μB ∫|m|=2.996 μB
SCF iter   2: dr2=6.34e0  M=0.781 μB ∫|m|=2.820 μB
SCF iter  13: F=-82193.052532 eV  dr2=8.65e-2  M=0.000 μB ∫|m|=0.857 μB
SCF iter  25: F=-82193.182107 eV  dr2=3.47e-10  M=0.000 μB ∫|m|=0.000 μB
SCF converged after 25 iterations
Magnetization: 0.0000 μB (102.0000 up, 102.0000 down)
Absolute magnetization: 0.0000 μB (∫|ρ↑−ρ↓|, with the PAW one-centre terms)
E sigma→0 (E₀):  -82193.182107 eV

Our DFT code, spin-polarised r²SCAN+U with U in eV of Pd 5.68, polymorph S41, a start without moments: last state (some lines and columns)
Crystal: 14 atoms, lattice volume = 433.121 Å³
SCF iter   1: dr2=2.44e1  M=0.000 μB ∫|m|=0.000 μB
SCF iter   2: dr2=6.19e0  M=0.000 μB ∫|m|=0.000 μB
SCF iter   8: dr2=1.63e-5  M=0.000 μB ∫|m|=0.000 μB
SCF iter  14: F=-82193.182106 eV  dr2=4.43e-7  M=0.000 μB ∫|m|=0.000 μB
SCF converged after 14 iterations
Magnetization: 0.0000 μB (102.0000 up, 102.0000 down)
Absolute magnetization: 0.0000 μB (∫|ρ↑−ρ↓|)
E sigma→0 (E₀):  -82193.182106 eV

Our DFT code, spin-polarised r²SCAN+U with U in eV of Pd 5.66, polymorph S589, seeded moments: free atoms (some lines and columns)
Crystal: 14 atoms, lattice volume = 437.803 Å³
Starting moments: Σ|m| = 4 μB on 2 of 14 sites
SCF iter   1: F=-82178.371845 eV  dr2=2.22e1  M=0.002 μB ∫|m|=1.223 μB
SCF iter   2: F=-82189.634710 eV  dr2=5.83e0  M=0.000 μB ∫|m|=1.011 μB
SCF iter  10: F=-82192.978711 eV  dr2=1.22e-4  M=0.000 μB ∫|m|=0.062 μB
SCF iter  18: F=-82192.979215 eV  dr2=6.86e-11  M=0.000 μB ∫|m|=0.000 μB
SCF converged after 18 iterations
Magnetization: 0.0000 μB (102.0000 up, 102.0000 down)
Absolute magnetization: 0.0000 μB (∫|ρ↑−ρ↓|, with the PAW one-centre terms)
E sigma→0 (E₀):  -82192.979215 eV

Our DFT code, spin-polarised r²SCAN+U with U in eV of Pd 5.66, polymorph S589, seeded moments: nominal charges (some lines and columns)
Crystal: 14 atoms, lattice volume = 437.803 Å³
Starting moments: Σ|m| = 3.8 μB on 2 of 14 sites
SCF iter   1: dr2=2.31e1  M=0.828 μB ∫|m|=3.146 μB
SCF iter   2: dr2=1.10e1  M=0.454 μB ∫|m|=2.971 μB
SCF iter  13: F=-82192.850619 eV  dr2=8.36e-2  M=0.000 μB ∫|m|=0.881 μB
SCF iter  25: F=-82192.979215 eV  dr2=5.71e-10  M=0.000 μB ∫|m|=0.000 μB
SCF converged after 25 iterations
Magnetization: 0.0000 μB (102.0000 up, 102.0000 down)
Absolute magnetization: 0.0000 μB (∫|ρ↑−ρ↓|, with the PAW one-centre terms)
E sigma→0 (E₀):  -82192.979215 eV

Our DFT code, spin-polarised r²SCAN+U with U in eV of Pd 5.66, polymorph S589, a start without moments: last state (some lines and columns)
Crystal: 14 atoms, lattice volume = 437.803 Å³
SCF iter   1: dr2=2.41e1  M=0.000 μB ∫|m|=0.000 μB
SCF iter   2: dr2=6.11e0  M=0.000 μB ∫|m|=0.000 μB
SCF iter   8: dr2=1.35e-5  M=0.000 μB ∫|m|=0.000 μB
SCF iter  14: F=-82192.979215 eV  dr2=2.21e-7  M=0.000 μB ∫|m|=0.000 μB
SCF converged after 14 iterations
Magnetization: 0.0000 μB (102.0000 up, 102.0000 down)
Absolute magnetization: 0.0000 μB (∫|ρ↑−ρ↓|)
E sigma→0 (E₀):  -82192.979215 eV

Our DFT code, spin-polarised r²SCAN+U with U in eV of Pd 5.7, polymorph S622, seeded moments: free atoms (some lines and columns)
Crystal: 28 atoms, lattice volume = 874.313 Å³
Starting moments: Σ|m| = 8 μB on 4 of 28 sites
SCF iter   1: F=-164356.156703 eV  dr2=4.49e1  M=0.213 μB ∫|m|=2.284 μB
SCF iter   2: F=-164375.159957 eV  dr2=1.76e1  M=0.000 μB ∫|m|=1.957 μB
SCF iter  10: F=-164385.900073 eV  dr2=8.67e-5  M=0.000 μB ∫|m|=0.131 μB
SCF iter  19: F=-164385.901115 eV  dr2=2.58e-11  M=0.000 μB ∫|m|=0.000 μB
SCF converged after 19 iterations
Magnetization: 0.0000 μB (204.0000 up, 204.0000 down)
Absolute magnetization: 0.0000 μB (∫|ρ↑−ρ↓|, with the PAW one-centre terms)
E sigma→0 (E₀):  -164385.901115 eV

Our DFT code, spin-polarised r²SCAN+U with U in eV of Pd 5.7, polymorph S622, seeded moments: nominal charges (some lines and columns)
Crystal: 28 atoms, lattice volume = 874.313 Å³
Starting moments: Σ|m| = 7.6 μB on 4 of 28 sites
SCF iter   1: dr2=4.63e1  M=2.277 μB ∫|m|=5.995 μB
SCF iter   2: dr2=2.45e1  M=0.989 μB ∫|m|=5.940 μB
SCF iter  14: F=-164385.786697 eV  dr2=6.07e-2  M=0.000 μB ∫|m|=1.229 μB
SCF iter  26: F=-164385.901115 eV  dr2=2.44e-10  M=0.000 μB ∫|m|=0.000 μB
SCF converged after 26 iterations
Magnetization: 0.0000 μB (204.0000 up, 204.0000 down)
Absolute magnetization: 0.0001 μB (∫|ρ↑−ρ↓|, with the PAW one-centre terms)
E sigma→0 (E₀):  -164385.901115 eV

Our DFT code, spin-polarised r²SCAN+U with U in eV of Pd 5.7, polymorph S622, a start without moments: last state (some lines and columns)
Crystal: 28 atoms, lattice volume = 874.313 Å³
SCF iter   1: dr2=4.86e1  M=-0.000 μB ∫|m|=0.000 μB
SCF iter   2: dr2=1.23e1  M=0.000 μB ∫|m|=0.000 μB
SCF iter   8: dr2=3.50e-5  M=0.000 μB ∫|m|=0.000 μB
SCF iter  14: F=-164385.901111 eV  dr2=5.97e-6  M=0.000 μB ∫|m|=0.000 μB
SCF converged after 14 iterations
Magnetization: 0.0000 μB (204.0000 up, 204.0000 down)
Absolute magnetization: 0.0000 μB (∫|ρ↑−ρ↓|, with the PAW one-centre terms)
E sigma→0 (E₀):  -164385.901111 eV

Our DFT code, spin-polarised r²SCAN+U with U in eV of Pd 5.71, polymorph S77, seeded moments: free atoms (some lines and columns)
Crystal: 14 atoms, lattice volume = 432.923 Å³
Starting moments: Σ|m| = 4 μB on 2 of 14 sites
SCF iter   1: F=-82178.146271 eV  dr2=2.26e1  M=0.129 μB ∫|m|=1.119 μB
SCF iter   2: F=-82187.546058 eV  dr2=9.13e0  M=0.000 μB ∫|m|=0.970 μB
SCF iter  10: F=-82193.130560 eV  dr2=7.02e-5  M=0.000 μB ∫|m|=0.069 μB
SCF iter  19: F=-82193.131131 eV  dr2=2.17e-11  M=0.000 μB ∫|m|=0.000 μB
SCF converged after 19 iterations
Magnetization: 0.0000 μB (102.0000 up, 102.0000 down)
Absolute magnetization: 0.0000 μB (∫|ρ↑−ρ↓|, with the PAW one-centre terms)
E sigma→0 (E₀):  -82193.131131 eV

Our DFT code, spin-polarised r²SCAN+U with U in eV of Pd 5.71, polymorph S77, seeded moments: nominal charges (some lines and columns)
Crystal: 14 atoms, lattice volume = 432.923 Å³
Starting moments: Σ|m| = 3.8 μB on 2 of 14 sites
SCF iter   1: dr2=2.38e1  M=1.200 μB ∫|m|=3.046 μB
SCF iter   2: dr2=1.11e1  M=0.939 μB ∫|m|=2.842 μB
SCF iter  13: F=-82193.004211 eV  dr2=8.99e-2  M=0.000 μB ∫|m|=0.842 μB
SCF iter  25: F=-82193.131131 eV  dr2=4.81e-10  M=0.000 μB ∫|m|=0.000 μB
SCF converged after 25 iterations
Magnetization: 0.0000 μB (102.0000 up, 102.0000 down)
Absolute magnetization: 0.0001 μB (∫|ρ↑−ρ↓|, with the PAW one-centre terms)
E sigma→0 (E₀):  -82193.131131 eV

Our DFT code, spin-polarised r²SCAN+U with U in eV of Pd 5.71, polymorph S77, a start without moments: last state (some lines and columns)
Crystal: 14 atoms, lattice volume = 432.923 Å³
SCF iter   1: dr2=2.44e1  M=0.000 μB ∫|m|=0.000 μB
SCF iter   2: dr2=6.17e0  M=0.000 μB ∫|m|=0.000 μB
SCF iter   8: dr2=1.71e-5  M=0.000 μB ∫|m|=0.000 μB
SCF iter  14: F=-82193.131130 eV  dr2=2.88e-7  M=0.000 μB ∫|m|=0.000 μB
SCF converged after 14 iterations
Magnetization: 0.0000 μB (102.0000 up, 102.0000 down)
Absolute magnetization: 0.0000 μB (∫|ρ↑−ρ↓|)
E sigma→0 (E₀):  -82193.131130 eV
